# Thermodynamic integration for F1-1: Er3Bi8Sb

Its self-consistent runs, the preliminary ones and those for corrections included. Energies and band edges depend on the cutoff and k-points, and different programs and functionals share no zero
| Program | Functional | Cutoff (eV) | Cell | Å³/atom | k-points | Energy (eV) | Pressure (GPa) | Largest force (eV/Å) |
| --- | --- | --- | --- | --- | --- | --- | --- | --- |
| VASP | r2scan+rvv10 (4f in the core) | 600 | Er6Bi16Sb2 | 30.759 | 25 | −1190.26375 | −0.017 | 0.0652 |
| VASP | r2scan+rvv10 (4f in the core) | 600 | Er12Bi32Sb4 | 33.600 | 10 | −2362.64610 | −0.265 | 2.0104 |
| VASP | r2scan+rvv10 (4f in the core) | 600 | Er12Bi32Sb4 | 35.086 | 10 | −2361.57184 | −0.916 | 2.0124 |
| VASP | r2scan+rvv10 (4f in the core) | 600 | Er12Bi32Sb4 | 37.549 | 10 | −2352.84772 | −0.939 | 2.6416 |
| VASP | r2scan+rvv10 (4f in the core) | 600 | Er12Bi32Sb4 | 30.953 | 10 | −2377.61002 | −0.107 | 1.6700 |
| VASP | r2scan+rvv10 (4f in the core) | 600 | Er12Bi32Sb4 | 38.201 | 10 | −2353.74930 | −2.161 | 2.0566 |
| VASP | r2scan+rvv10 (4f in the core) | 600 | Er12Bi32Sb4 | 37.388 | 10 | −2355.37717 | −2.397 | 1.7123 |
| VASP | r2scan+rvv10 (4f in the core) | 600 | Er12Bi32Sb4 | 36.049 | 10 | −2363.01652 | −2.423 | 2.6235 |
| VASP | r2scan+rvv10 (4f in the core) | 600 | Er12Bi32Sb4 | 32.974 | 10 | −2370.26088 | −1.555 | 1.9350 |
| VASP | r2scan+rvv10 (4f in the core) | 600 | Er12Bi32Sb4 | 39.028 | 10 | −2353.52534 | −2.291 | 3.1382 |
| VASP | r2scan+rvv10 (4f in the core) | 600 | Er12Bi32Sb4 | 32.837 | 10 | −2372.51347 | −1.898 | 2.2035 |
| VASP | r2scan+rvv10 (4f in the core) | 600 | Er12Bi32Sb4 | 31.237 | 10 | −2377.95163 | −0.569 | 1.3387 |
| VASP | r2scan+rvv10 (4f in the core) | 600 | Er12Bi32Sb4 | 31.648 | 10 | −2376.23735 | −1.143 | 1.1848 |
| VASP | r2scan+rvv10 (4f in the core) | 600 | Er12Bi32Sb4 | 42.072 | 10 | −2345.99469 | −3.290 | 4.0995 |
